# Local structure and the atoms' vibrations: Rb9Ca5Sn4H27, polymorph S12

The nominal charges in Rb9Ca5Sn4H27 are Rb +1, Ca +2, Sn +2 and H -1.

Local structure and the atoms' vibrations of polymorph S12: near contacts, from the learned potential's harmonic phonons
| Pair | Contacts in the primitive cell | Mean length (Å) | Static variance (Å²) | Thermal σ² at 20 K (Å²) | At 300 K | Range of lengths (Å) | Range of σ² at 300 K |
| --- | --- | --- | --- | --- | --- | --- | --- |
| H–H | 2 | 0.750 | 0.0000 | 0.0079 | 0.0079 | 0.750 to 0.751 | 0.0079 to 0.0079 |
| Ca–H | 34 | 2.305 | 0.0083 | 0.0206 | 0.0243 | 2.189 to 2.509 | 0.0162 to 0.0554 |
| Rb–H | 72 | 3.062 | 0.0376 | 0.0387 | 0.0874 | 2.717 to 3.565 | 0.0301 to 0.3318 |
| Sn–H | 8 | 1.802 | 0.0002 | 0.0108 | 0.0109 | 1.786 to 1.831 | 0.0105 to 0.0119 |

The atoms' vibrations in S12, where β is the reduced partition function ratio for a nominal isotope one unit heavier than the element's mean mass
| Element | Kinetic energy at 300 K (meV) | Mean force constant (N/m) | 1000 ln β per mass unit at 300 K | At 600 K |
| --- | --- | --- | --- | --- |
| H | 84.67 | 68 | 883.98 | 296.68 |
| Ca | 42.04 | 115 | 3.07 | 0.82 |
| Rb | 39.15 | 26 | 0.17 | 0.04 |
| Sn | 39.97 | 150 | 0.39 | 0.12 |

Limits and warnings
The motion is harmonic, so the peaks are symmetric. These values have no error bar of their own. In a shaken cell the potential's harmonic forces are 1.00 times r²SCAN+rVV10's, and σ² goes as the inverse square root of that ratio when cold and as its inverse when hot.
For these phonons DFT's structure of S12 was relaxed afresh in the learned potential, which changed it by −0.9% in volume and up to 0.92 Å in an atom's place. The phonons are those of the result, which can differ from the search's structure too.
In S12 65% of the rms force at 100 K isn't harmonic, so its values at that temperature and above are rough.
No separate long-range electric term is added to the phonons, so the splitting of longitudinal from transverse optical modes is missing at Γ and rough near it.
The Rb–H shell has no clear end, as the next distance after 3.565 Å is 3.782 Å.
No G(r) is given for neutrons, since the mean scattering length that divides it is near zero or isn't tabulated.
Hydrogen's ln β is rough, since it is first order in a mass that doubles.

Wall time and hardware
The phonons, the pair distributions and the neutron spectra together, in the learned potential, for S12 (45 atoms in the cell): 38 s on one H100 and 20 CPU cores, both shared with up to five other calculations.
